# Phonons of S15 in DFT: Li2Cr2AsBr5

Calculated with VASP (r²SCAN+rVV10) and phonopy.

## The displacements

| Run | Atom | Displacement (Å) | Energy above the undisplaced cell (meV) | Restoring force over displacement (eV/Å²) | Electronic steps |
| --- | --- | --- | --- | --- | --- |
| 1 | Li 1 | 0.0000 −0.0200 0.0000 | 0.39 | 1.986 | 23 |
| 2 | Li 1 | −0.0197 0.0034 0.0000 | 0.20 | 1.311 | 22 |
| 3 | Li 1 | 0.0052 0.0000 −0.0193 | 0.44 | 2.226 | 23 |
| 4 | Li 3 | 0.0000 −0.0200 0.0000 | 0.51 | 2.419 | 23 |
| 5 | Li 3 | −0.0197 0.0034 0.0000 | 0.28 | 0.791 | 23 |
| 6 | Li 3 | 0.0052 0.0000 −0.0193 | 0.39 | 1.555 | 23 |
| 7 | Li 5 | 0.0000 −0.0200 0.0000 | 0.26 | 0.421 | 22 |
| 8 | Li 5 | −0.0197 0.0034 0.0000 | 0.26 | 2.036 | 23 |
| 9 | Li 5 | 0.0052 0.0000 −0.0193 | 0.63 | 2.620 | 23 |
| 10 | Li 7 | 0.0000 −0.0200 0.0000 | 0.47 | 1.850 | 23 |
| 11 | Li 7 | −0.0197 0.0034 0.0000 | 0.13 | 0.668 | 23 |
| 12 | Li 7 | 0.0052 0.0000 −0.0193 | 0.32 | 1.732 | 23 |
| 13 | Cr 9 | 0.0000 −0.0200 0.0000 | 1.29 | 6.463 | 23 |
| 14 | Cr 9 | −0.0197 0.0034 0.0000 | 2.05 | 10.425 | 22 |
| 15 | Cr 9 | 0.0052 0.0000 −0.0193 | 1.01 | 5.106 | 23 |
| 16 | Cr 11 | 0.0000 −0.0200 0.0000 | 1.96 | 9.787 | 23 |
| 17 | Cr 11 | −0.0197 0.0034 0.0000 | 0.88 | 4.410 | 22 |
| 18 | Cr 11 | 0.0052 0.0000 −0.0193 | 1.73 | 8.542 | 23 |
| 19 | Cr 13 | 0.0000 −0.0200 0.0000 | 1.97 | 9.840 | 22 |
| 20 | Cr 13 | −0.0197 0.0034 0.0000 | 0.85 | 4.300 | 23 |
| 21 | Cr 13 | 0.0052 0.0000 −0.0193 | 1.69 | 8.507 | 23 |
| 22 | Cr 15 | 0.0000 −0.0200 0.0000 | 1.30 | 6.462 | 23 |
| 23 | Cr 15 | −0.0197 0.0034 0.0000 | 2.04 | 9.996 | 23 |
| 24 | Cr 15 | 0.0052 0.0000 −0.0193 | 0.93 | 4.969 | 23 |
| 25 | As 17 | 0.0000 −0.0200 0.0000 | 1.03 | 5.180 | 22 |
| 26 | As 17 | −0.0197 0.0034 0.0000 | 1.52 | 8.025 | 23 |
| 27 | As 17 | 0.0052 0.0000 −0.0193 | 1.33 | 6.693 | 23 |
| 28 | As 19 | 0.0000 −0.0200 0.0000 | 1.03 | 5.193 | 23 |
| 29 | As 19 | −0.0197 0.0034 0.0000 | 1.61 | 7.726 | 23 |
| 30 | As 19 | 0.0052 0.0000 −0.0193 | 1.42 | 6.834 | 23 |
| 31 | Br 21 | 0.0000 −0.0200 0.0000 | 1.04 | 5.184 | 21 |
| 32 | Br 21 | −0.0197 0.0034 0.0000 | 0.69 | 3.279 | 23 |
| 33 | Br 21 | 0.0052 0.0000 −0.0193 | 0.96 | 5.355 | 23 |
| 34 | Br 23 | 0.0000 −0.0200 0.0000 | 0.74 | 3.650 | 23 |
| 35 | Br 23 | −0.0197 0.0034 0.0000 | 0.65 | 3.189 | 23 |
| 36 | Br 23 | 0.0052 0.0000 −0.0193 | 0.83 | 4.304 | 23 |
| 37 | Br 25 | 0.0000 −0.0200 0.0000 | 0.78 | 3.958 | 23 |
| 38 | Br 25 | −0.0197 0.0034 0.0000 | 0.56 | 2.983 | 23 |
| 39 | Br 25 | 0.0052 0.0000 −0.0193 | 0.64 | 3.554 | 22 |
| 40 | Br 27 | 0.0000 −0.0200 0.0000 | 1.14 | 5.721 | 23 |
| 41 | Br 27 | −0.0197 0.0034 0.0000 | 0.47 | 2.621 | 23 |
| 42 | Br 27 | 0.0052 0.0000 −0.0193 | 1.36 | 6.266 | 23 |
| 43 | Br 29 | 0.0000 −0.0200 0.0000 | 0.80 | 3.986 | 23 |
| 44 | Br 29 | −0.0197 0.0034 0.0000 | 0.63 | 2.903 | 23 |
| 45 | Br 29 | 0.0052 0.0000 −0.0193 | 0.79 | 3.559 | 23 |
| 46 | Br 31 | 0.0000 −0.0200 0.0000 | 1.16 | 5.769 | 21 |
| 47 | Br 31 | −0.0197 0.0034 0.0000 | 0.58 | 2.601 | 22 |
| 48 | Br 31 | 0.0052 0.0000 −0.0193 | 1.15 | 6.550 | 23 |
| 49 | Br 33 | 0.0000 −0.0200 0.0000 | 1.00 | 4.990 | 23 |
| 50 | Br 33 | −0.0197 0.0034 0.0000 | 0.67 | 3.428 | 20 |
| 51 | Br 33 | 0.0052 0.0000 −0.0193 | 0.69 | 3.437 | 23 |
| 52 | Br 35 | 0.0000 −0.0200 0.0000 | 1.03 | 5.166 | 23 |
| 53 | Br 35 | −0.0197 0.0034 0.0000 | 0.58 | 3.316 | 23 |
| 54 | Br 35 | 0.0052 0.0000 −0.0193 | 1.15 | 5.144 | 23 |
| 55 | Br 37 | 0.0000 −0.0200 0.0000 | 1.00 | 5.007 | 23 |
| 56 | Br 37 | −0.0197 0.0034 0.0000 | 0.68 | 3.390 | 23 |
| 57 | Br 37 | 0.0052 0.0000 −0.0193 | 0.67 | 3.461 | 23 |
| 58 | Br 39 | 0.0000 −0.0200 0.0000 | 0.74 | 3.640 | 22 |
| 59 | Br 39 | −0.0197 0.0034 0.0000 | 0.64 | 3.163 | 23 |
| 60 | Br 39 | 0.0052 0.0000 −0.0193 | 0.89 | 4.395 | 23 |
| 61 | Li 1 | 0.0000 0.0200 0.0000 | 0.39 | 2.167 | 23 |
| 62 | Li 1 | 0.0197 −0.0034 −0.0000 | 0.02 | 0.627 | 23 |
| 63 | Li 1 | −0.0052 0.0000 0.0193 | 0.25 | 1.627 | 23 |
| 64 | Li 3 | 0.0000 0.0200 0.0000 | 0.51 | 1.463 | 23 |
| 65 | Li 3 | 0.0197 −0.0034 −0.0000 | 0.26 | 0.927 | 23 |
| 66 | Li 3 | −0.0052 0.0000 0.0193 | 0.39 | 2.755 | 23 |
| 67 | Li 5 | 0.0000 0.0200 0.0000 | 0.27 | 2.247 | 23 |
| 68 | Li 5 | 0.0197 −0.0034 −0.0000 | 0.44 | 1.217 | 21 |
| 69 | Li 5 | −0.0052 0.0000 0.0193 | 0.28 | 0.802 | 23 |
| 70 | Li 7 | 0.0000 0.0200 0.0000 | 0.47 | 2.061 | 23 |
| 71 | Li 7 | 0.0197 −0.0034 −0.0000 | 0.00 | 1.036 | 23 |
| 72 | Li 7 | −0.0052 0.0000 0.0193 | 0.61 | 2.465 | 23 |
| 73 | Cr 9 | 0.0000 0.0200 0.0000 | 1.30 | 6.486 | 23 |
| 74 | Cr 9 | 0.0197 −0.0034 −0.0000 | 2.02 | 9.966 | 23 |
| 75 | Cr 9 | −0.0052 0.0000 0.0193 | 0.99 | 4.888 | 23 |
| 76 | Cr 11 | 0.0000 0.0200 0.0000 | 1.96 | 9.849 | 23 |
| 77 | Cr 11 | 0.0197 −0.0034 −0.0000 | 0.87 | 4.340 | 23 |
| 78 | Cr 11 | −0.0052 0.0000 0.0193 | 1.68 | 8.518 | 22 |
| 79 | Cr 13 | 0.0000 0.0200 0.0000 | 1.97 | 9.852 | 23 |
| 80 | Cr 13 | 0.0197 −0.0034 −0.0000 | 0.91 | 4.377 | 23 |
| 81 | Cr 13 | −0.0052 0.0000 0.0193 | 1.73 | 8.565 | 23 |
| 82 | Cr 15 | 0.0000 0.0200 0.0000 | 1.29 | 6.477 | 22 |
| 83 | Cr 15 | 0.0197 −0.0034 −0.0000 | 2.03 | 10.346 | 21 |
| 84 | Cr 15 | −0.0052 0.0000 0.0193 | 1.08 | 5.111 | 23 |
| 85 | As 17 | 0.0000 0.0200 0.0000 | 1.04 | 5.190 | 23 |
| 86 | As 17 | 0.0197 −0.0034 −0.0000 | 1.62 | 7.697 | 23 |
| 87 | As 17 | −0.0052 0.0000 0.0193 | 1.37 | 6.837 | 23 |
| 88 | As 19 | 0.0000 0.0200 0.0000 | 1.03 | 5.192 | 23 |
| 89 | As 19 | 0.0197 −0.0034 −0.0000 | 1.53 | 8.023 | 23 |
| 90 | As 19 | −0.0052 0.0000 0.0193 | 1.29 | 6.694 | 23 |
| 91 | Br 21 | 0.0000 0.0200 0.0000 | 1.03 | 5.184 | 23 |
| 92 | Br 21 | 0.0197 −0.0034 −0.0000 | 0.63 | 3.327 | 21 |
| 93 | Br 21 | −0.0052 0.0000 0.0193 | 1.14 | 5.176 | 23 |
| 94 | Br 23 | 0.0000 0.0200 0.0000 | 0.73 | 3.652 | 23 |
| 95 | Br 23 | 0.0197 −0.0034 −0.0000 | 0.63 | 3.177 | 23 |
| 96 | Br 23 | −0.0052 0.0000 0.0193 | 0.92 | 4.409 | 23 |
| 97 | Br 25 | 0.0000 0.0200 0.0000 | 0.81 | 3.957 | 23 |
| 98 | Br 25 | 0.0197 −0.0034 −0.0000 | 0.62 | 2.888 | 22 |
| 99 | Br 25 | −0.0052 0.0000 0.0193 | 0.79 | 3.550 | 23 |
| 100 | Br 27 | 0.0000 0.0200 0.0000 | 1.14 | 5.715 | 22 |
| 101 | Br 27 | 0.0197 −0.0034 −0.0000 | 0.58 | 2.642 | 23 |
| 102 | Br 27 | −0.0052 0.0000 0.0193 | 1.19 | 6.494 | 23 |
| 103 | Br 29 | 0.0000 0.0200 0.0000 | 0.80 | 3.975 | 23 |
| 104 | Br 29 | 0.0197 −0.0034 −0.0000 | 0.56 | 2.985 | 23 |
| 105 | Br 29 | −0.0052 0.0000 0.0193 | 0.65 | 3.548 | 22 |
| 106 | Br 31 | 0.0000 0.0200 0.0000 | 1.15 | 5.764 | 23 |
| 107 | Br 31 | 0.0197 −0.0034 −0.0000 | 0.46 | 2.596 | 21 |
| 108 | Br 31 | −0.0052 0.0000 0.0193 | 1.41 | 6.309 | 23 |
| 109 | Br 33 | 0.0000 0.0200 0.0000 | 1.00 | 4.985 | 21 |
| 110 | Br 33 | 0.0197 −0.0034 −0.0000 | 0.71 | 3.381 | 23 |
| 111 | Br 33 | −0.0052 0.0000 0.0193 | 0.69 | 3.484 | 23 |
| 112 | Br 35 | 0.0000 0.0200 0.0000 | 1.04 | 5.172 | 22 |
| 113 | Br 35 | 0.0197 −0.0034 −0.0000 | 0.74 | 3.279 | 23 |
| 114 | Br 35 | −0.0052 0.0000 0.0193 | 0.94 | 5.329 | 22 |
| 115 | Br 37 | 0.0000 0.0200 0.0000 | 1.00 | 5.001 | 23 |
| 116 | Br 37 | 0.0197 −0.0034 −0.0000 | 0.68 | 3.408 | 23 |
| 117 | Br 37 | −0.0052 0.0000 0.0193 | 0.70 | 3.405 | 23 |
| 118 | Br 39 | 0.0000 0.0200 0.0000 | 0.72 | 3.636 | 23 |
| 119 | Br 39 | 0.0197 −0.0034 −0.0000 | 0.64 | 3.195 | 23 |
| 120 | Br 39 | −0.0052 0.0000 0.0193 | 0.86 | 4.290 | 23 |

## The run that the report quotes

```
DAV:  16    -0.527296379413E+03   -0.41317E-03   -0.21209E-03 12560   0.298E-01    0.969E-02
DAV:  17    -0.527296446285E+03   -0.66871E-04   -0.11237E-03 12416   0.213E-01    0.503E-02
DAV:  18    -0.527296484682E+03   -0.38397E-04   -0.34732E-04 12312   0.772E-02    0.323E-02
DAV:  19    -0.527296495589E+03   -0.10907E-04   -0.60408E-05 11896   0.823E-02    0.132E-02
DAV:  20    -0.527296506454E+03   -0.10865E-04   -0.99943E-06  8968   0.292E-02    0.672E-03
DAV:  21    -0.527296509912E+03   -0.34579E-05   -0.53225E-06  7192   0.179E-02    0.264E-03
DAV:  22    -0.527296510871E+03   -0.95908E-06   -0.18983E-06  6224   0.146E-02
   1 F= -.52729651E+03 E0= -.52729651E+03  d E =-.936921E-19  mag=    32.0002
```

```
  FREE ENERGIE OF THE ION-ELECTRON SYSTEM (eV)
  ---------------------------------------------------
  free  energy   TOTEN  =      -527.29651087 eV

  energy  without entropy=     -527.29651087  energy(sigma->0) =     -527.29651087
 POSITION                                       TOTAL-FORCE (eV/Angst)
 -----------------------------------------------------------------------------------
     -9.02479     -1.82927     -0.43457        -0.001564      0.002792     -0.000075
     -9.02479     -5.48781     -0.43457        -0.001482      0.002315     -0.000034
     -7.60305     -1.82927     -9.92511         0.000614     -0.001396      0.009377
     -7.60305     -5.48781     -9.92511         0.000735     -0.006772      0.009589
     -7.28307     -1.82927     -6.74566        -0.010604      0.010807     -0.002782
     -7.28307     -5.48781     -6.74566        -0.009371      0.004679     -0.003631
     -6.97778     -1.82927     -3.55821        -0.001082      0.000262     -0.002297
     -6.97778     -5.48781     -3.55821         0.000045     -0.000118     -0.001659
     -0.09263     -1.82582     -6.49678         0.207766     -0.023004      0.005030
     -0.07293     -5.48781     -6.49681         0.007829      0.004347      0.004342
     -1.91963     -1.82927     -0.38450         0.000236     -0.000298      0.002229
     -1.91963     -5.48781     -0.38450        -0.000215     -0.000110      0.001844
     -5.63002      0.00000     -0.46092        -0.000399     -0.000257     -0.001632
     -5.63002     -3.65854     -0.46092        -0.000436     -0.000314     -0.001634
     -4.04325      0.00000     -7.00651        -0.004489      0.002924     -0.001698
     -4.04325     -3.65854     -7.00651        -0.003066     -0.003281     -0.002932
     -1.62934     -0.00000     -7.63428        -0.020804      0.022125     -0.021633
     -1.62934     -3.65854     -7.63428        -0.016896     -0.013454     -0.016398
     -2.48678     -1.82927     -5.87035        -0.101259     -0.001203      0.037705
     -2.48678     -5.48781     -5.87035         0.003263     -0.000341      0.007887
      0.49093     -0.00000    -11.54059         0.000926     -0.000122     -0.005241
      0.49093     -3.65854    -11.54059         0.000945     -0.000527     -0.005214
      1.89137     -1.82927     -8.28504        -0.024238      0.000567      0.019271
      1.89137     -5.48781     -8.28504        -0.001094     -0.000383     -0.001578
     -6.58436      0.00000    -11.48067        -0.000587     -0.001051     -0.005191
     -6.58436     -3.65854    -11.48067        -0.001237     -0.000981     -0.003777
     -1.07200      0.00000     -1.91844        -0.001816     -0.000511      0.003252
     -1.07200     -3.65854     -1.91844        -0.001852     -0.000408      0.003340
     -7.99959      0.00000     -2.00675         0.003187     -0.000218      0.004010
     -7.99959     -3.65854     -2.00675         0.003366     -0.000600      0.004432
     -3.05667     -1.82927    -11.58255         0.002859     -0.000469     -0.005296
     -3.05667     -5.48781    -11.58255         0.002864     -0.000440     -0.005328
     -5.20379     -1.82927     -8.43554         0.002369     -0.001010      0.000449
     -5.20379     -5.48781     -8.43554         0.001090     -0.000739      0.000408
     -4.61582     -1.82927     -1.95619        -0.002668     -0.000521      0.005232
     -4.61582     -5.48781     -1.95619        -0.002640     -0.000477      0.005155
      1.08873     -0.00000     -5.06998        -0.016126     -0.013045     -0.013975
      1.08873     -3.65854     -5.06998        -0.020753      0.021453     -0.021505
     -6.00686     -0.00000     -5.21792         0.003945      0.000323      0.000206
     -6.00686     -3.65854     -5.21792         0.002638     -0.000543     -0.000247
 -----------------------------------------------------------------------------------
    total drift:                               -0.020134      0.017597     -0.008303
```

## Frequencies at the wave vectors that the supercell holds, in THz

(0.500, 0.000, 0.000): 1.77 1.93 1.99 2.06 2.20 2.22 2.24 2.28 2.29 2.37 2.39 2.39 2.42 2.66 2.77 2.97 3.04 3.08 3.14 3.21 3.31 3.32 3.42 3.44 3.47 3.63 3.66 3.67 3.72 3.83 3.91 4.00 4.05 4.10 4.22 4.25 4.46 4.75 4.77 4.79 4.81 5.43 5.45 6.33 6.66 6.77 6.83 6.84 7.34 7.58 7.87 7.90 7.90 8.04 8.04 8.08 8.67 8.78 9.14 10.55

Further known sources of error: the PAW files or their frozen cores; the phonons' missing dipole–dipole term.
